# A search for the first reaction for F1-1: CsAlSnAs2

Its self-consistent runs, the preliminary ones and those for corrections included. Energies and band edges depend on the cutoff and k-points, and different programs and functionals share no zero
| Program | Functional | Cutoff (eV) | Cell | Å³/atom | k-points | Energy (eV) | Pressure (GPa) | Largest force (eV/Å) |
| --- | --- | --- | --- | --- | --- | --- | --- | --- |
| VASP | r2scan+rvv10 (spin) | 500 | Al1As1 | 22.910 | 10 | −22.15763 |  | 0.0000 |
| VASP | r2scan+rvv10 | 600 | Al1As1 | 22.750 | 8 | −22.08535 | −0.027 | 0.0000 |
| VASP | r2scan+rvv10 | 600 | Al1As1 | 22.750 | 22 | −22.18988 | −0.251 | 0.0000 |
| VASP | r2scan+rvv10 (spin) | 500 | As4Sn4Cs4 | 37.895 | 6 | −265.41769 |  | 0.2539 |
| VASP | r2scan+rvv10 | 600 | As4Sn4Cs4 | 35.851 | 6 | −265.56772 | −0.039 | 0.0321 |
| VASP | r2scan+rvv10 | 600 | As4Sn4Cs4 | 35.851 | 16 | −265.57899 | −0.061 | 0.0299 |
| VASP | r2scan+rvv10 (spin) | 500 | Cs8Sn46 | 35.965 | 2 | −1338.89454 |  | 0.0793 |
| VASP | r2scan+rvv10 | 600 | Cs8Sn46 | 36.167 | 2 | −1339.04962 | 0.010 | 0.0070 |
| VASP | r2scan+rvv10 | 600 | Cs8Sn46 | 36.167 | 6 | −1339.31335 | 0.055 | 0.0520 |
| VASP | r2scan+rvv10 (spin) | 500 | Cs6Al4As6 | 32.156 | 6 | −282.02055 |  | 0.0911 |
| VASP | r2scan+rvv10 | 600 | Cs6Al4As6 | 31.207 | 4 | −282.06254 | 0.093 | 0.0144 |
| VASP | r2scan+rvv10 | 600 | Cs6Al4As6 | 31.207 | 18 | −282.06883 | 0.071 | 0.0161 |
| VASP | r2scan+rvv10 (spin) | 500 | Cs4Sn12As12 | 33.159 | 5 | −577.83466 |  | 0.1219 |
| VASP | r2scan+rvv10 | 600 | Cs4Sn12As12 | 31.287 | 4 | −578.16657 | 0.019 | 0.0163 |
| VASP | r2scan+rvv10 | 600 | Cs4Sn12As12 | 31.287 | 9 | −578.07374 | 0.020 | 0.0854 |
| VASP | r2scan+rvv10 (spin) | 500 | Al2N2 | 10.408 | 21 | −38.05245 |  | 0.0016 |
| VASP | r2scan+rvv10 | 600 | Al2N2 | 10.348 | 15 | −38.04971 | 0.057 | 0.0006 |
| VASP | r2scan+rvv10 | 600 | Al2N2 | 10.348 | 56 | −38.05494 | 0.065 | 0.0033 |
| VASP | r2scan+rvv10 (spin) | 500 | Cs4Sn2As4 | 40.788 | 6 | −216.73794 |  | 0.0252 |
| VASP | r2scan+rvv10 | 600 | Cs4Sn2As4 | 39.404 | 6 | −216.74124 | −0.034 | 0.0032 |
| VASP | r2scan+rvv10 | 600 | Cs4Sn2As4 | 39.404 | 15 | −216.78085 | −0.056 | 0.0152 |
